# A comparison of magnetic orders under pressure for S634: Li2Cr2AsBr5

Its self-consistent runs, the preliminary ones and those for corrections included. Energies and band edges depend on the cutoff and k-points, and different programs and functionals share no zero. A gap that is reported also takes in k-points off these meshes
| Program | Functional | Cutoff (eV) | Cell | Å³/atom | k-points | Energy (eV) | Band edges on its mesh (eV) | Pressure (GPa) | Largest force (eV/Å) |
| --- | --- | --- | --- | --- | --- | --- | --- | --- | --- |
| Our DFT code | r2scan+rvv10 (spin) | 500 | Li4Cr4As2Br10 | 23.410 | 43 | −52011.86809 | 4.8151 5.9165 | −0.012 | 0.0024 |
| Our DFT code | r2scan+rvv10 (spin) | 500 | Li4Cr4As2Br10 | 23.645 | 43 | −52011.85834 | 4.7202 5.7814 | −0.357 | 0.0014 |
| Our DFT code | r2scan+rvv10 (spin) | 500 | Li4Cr4As2Br10 | 23.645 | 43 | −52011.86243 | 4.7053 5.8164 | −0.232 | 0.0019 |
| Our DFT code | r2scan+rvv10 (spin) | 500 | Li4Cr4As2Br10 | 23.645 | 43 | −52011.86063 | 4.6996 5.8048 | −0.281 | 0.0021 |
| Our DFT code | r2scan+rvv10 (spin) | 500 | Li4Cr4As2Br10 | 23.410 | 43 | −52011.86532 | 4.8290 5.9271 | 0.010 | 0.0011 |
| Our DFT code | r2scan+rvv10 (spin) | 500 | Li4Cr4As2Br10 | 23.410 | 43 | −52011.86305 | 4.8131 5.9166 | −0.023 | 0.0005 |
| Our DFT code | r2scan+rvv10 (spin) | 500 | Li4Cr4As2Br10 | 23.410 | 43 | −52011.86346 | 4.8150 5.9163 | 0.003 | 0.0012 |
| Our DFT code | r2scan+rvv10 (spin) | 500 | Li4Cr4As2Br10 | 22.946 | 43 | −52011.85367 | 5.0397 6.1372 | 0.537 | 0.0017 |
| Our DFT code | r2scan+rvv10 (spin) | 500 | Li4Cr4As2Br10 | 23.883 | 43 | −52011.85223 | 4.5967 5.7020 | −0.501 | 0.0008 |
| Our DFT code | r2scan+rvv10 (spin) | 500 | Li4Cr4As2Br10 | 22.946 | 43 | −52011.85367 | 5.0394 6.1373 | 0.538 | 0.0018 |
| Our DFT code | r2scan+rvv10 (spin) | 500 | Li4Cr4As2Br10 | 23.883 | 43 | −52011.85224 | 4.5970 5.7019 | −0.501 | 0.0008 |
| Our DFT code | r2scan+rvv10 (spin) | 500 | Li8Cr8As4Br20 | 22.946 | 26 | −104023.70732 | 5.0395 6.1413 | 0.538 | 0.0018 |
| Our DFT code | r2scan+rvv10 (spin) | 500 | Li8Cr8As4Br20 | 23.410 | 26 | −104023.73620 | 4.8162 5.9201 | −0.012 | 0.0024 |
| Our DFT code | r2scan+rvv10 (spin) | 500 | Li8Cr8As4Br20 | 23.883 | 26 | −104023.70449 | 4.5991 5.7052 | −0.501 | 0.0008 |
| Our DFT code | r2scan+rvv10 (spin) | 500 | Li8Cr8As4Br20 | 22.946 | 26 | −104023.70943 | 5.0237 6.1600 | 0.538 | 0.0040 |
| Our DFT code | r2scan+rvv10 (spin) | 500 | Li8Cr8As4Br20 | 23.410 | 26 | −104023.73791 | 4.8020 5.9363 | −0.012 | 0.0040 |
| Our DFT code | r2scan+rvv10 (spin) | 500 | Li8Cr8As4Br20 | 23.883 | 26 | −104023.70587 | 4.5862 5.7190 | −0.501 | 0.0026 |
